# A comparison of methods: Er3Bi8Sb

Er3Bi8Sb is treated as an alloy, with no charges.

VASP's OUTCAR for polymorph F1, relaxed in r2SCAN+D3(BJ)
  FREE ENERGIE OF THE ION-ELECTRON SYSTEM (eV)
  ---------------------------------------------------
  free  energy   TOTEN  =     -2410.85359014 eV
  energy  without entropy=    -2410.80261316  energy(sigma->0) =    -2410.82810165
 Edisp (eV)  -10.56487
  in kB      -0.10153    -0.51797    -1.83014    -0.92289    -0.85628    -0.40901
  external pressure =       -0.82 kB  Pullay stress =        0.00 kB
 VOLUME and BASIS-vectors are now :
 -----------------------------------------------------------------------------
  energy-cutoff  :      600.00
  volume of cell :     1461.10
      direct lattice vectors                 reciprocal lattice vectors
     8.466360542  0.000457397  0.000288695     0.118111192  0.048236082  0.020781872
    -4.216296227 10.323382435  0.001551743    -0.000005645  0.096863352  0.012093509
    -2.088875989 -2.087178010 16.716344455    -0.000002039 -0.000009825  0.059820210
  length of vectors
     8.466360559 11.151205369 16.975154989     0.129262754  0.097615378  0.059820211

VASP's OUTCAR for polymorph F1, relaxed in r2SCAN+D4
  FREE ENERGIE OF THE ION-ELECTRON SYSTEM (eV)
  ---------------------------------------------------
  free  energy   TOTEN  =     -2407.22034904 eV
  energy  without entropy=    -2407.17039589  energy(sigma->0) =    -2407.19537246
  Edisp (eV):   -6.84736
  in kB       0.06680    -0.36626    -1.58793    -0.90658    -0.93239    -0.42588
  external pressure =       -0.63 kB  Pullay stress =        0.00 kB
 VOLUME and BASIS-vectors are now :
 -----------------------------------------------------------------------------
  energy-cutoff  :      600.00
  volume of cell :     1475.03
      direct lattice vectors                 reciprocal lattice vectors
     8.487629376  0.000611189  0.000554239     0.117813716  0.048060933  0.020687239
    -4.226702327 10.358853007  0.005190025    -0.000007735  0.096526608  0.012015648
    -2.093638642 -2.088302512 16.774839294    -0.000003890 -0.000031453  0.059608689
  length of vectors
     8.487629416 11.187979045 17.033483598     0.128910383  0.097271588  0.059608697

VASP's OUTCAR for polymorph F1, relaxed in r2SCAN+rVV10
  FREE ENERGIE OF THE ION-ELECTRON SYSTEM (eV)
  ---------------------------------------------------
  free  energy   TOTEN  =     -2380.14919618 eV
  energy  without entropy=    -2380.09789124  energy(sigma->0) =    -2380.12354371
  in kB      -0.05594     0.22211    -1.45451    -0.90357    -0.78967    -0.42713
  external pressure =       -0.43 kB  Pullay stress =        0.00 kB
 VOLUME and BASIS-vectors are now :
 -----------------------------------------------------------------------------
  energy-cutoff  :      600.00
  volume of cell :     1468.07
      direct lattice vectors                 reciprocal lattice vectors
     8.484956908  0.006702020  0.008085183     0.117797555  0.048257852  0.020951984
    -4.234294114 10.330330825  0.012882382    -0.000088092  0.096750938  0.012248551
    -2.108199420 -2.120912422 16.737861751    -0.000056834 -0.000097776  0.059725240
  length of vectors
     8.484963407 11.164459125 17.002905349     0.129011898  0.097523222  0.059725347

VASP's OUTCAR for polymorph F2, relaxed in r2SCAN+D3(BJ)
  FREE ENERGIE OF THE ION-ELECTRON SYSTEM (eV)
  ---------------------------------------------------
  free  energy   TOTEN  =     -1205.42632448 eV
  energy  without entropy=    -1205.39720036  energy(sigma->0) =    -1205.41176242
 Edisp (eV)   -5.27017
  in kB      -1.29559    -1.31725    -1.07454    -0.00000    -0.00000     0.01123
  external pressure =       -1.23 kB  Pullay stress =        0.00 kB
 VOLUME and BASIS-vectors are now :
 -----------------------------------------------------------------------------
  energy-cutoff  :      600.00
  volume of cell :      732.37
      direct lattice vectors                 reciprocal lattice vectors
     0.000000000  4.230116806  0.000000000     0.029664472  0.236400092  0.004419713
    -1.530384340  0.000000000 10.271717811    -0.000117257 -0.000000000  0.097337229
    16.852155089 -2.115058403  0.020300861     0.059328943 -0.000000000  0.008839426
  length of vectors
     4.230116806 10.385098123 16.984375624     0.238295023  0.097337300  0.059983822

VASP's OUTCAR for polymorph F2, relaxed in r2SCAN+D4
  FREE ENERGIE OF THE ION-ELECTRON SYSTEM (eV)
  ---------------------------------------------------
  free  energy   TOTEN  =     -1203.60841413 eV
  energy  without entropy=    -1203.58237003  energy(sigma->0) =    -1203.59539208
  Edisp (eV):   -3.41097
  in kB      -1.28695    -2.10379    -0.11787     0.00000    -0.00000     0.13389
  external pressure =       -1.17 kB  Pullay stress =        0.00 kB
 VOLUME and BASIS-vectors are now :
 -----------------------------------------------------------------------------
  energy-cutoff  :      600.00
  volume of cell :      740.99
      direct lattice vectors                 reciprocal lattice vectors
    -0.000000000  4.250270947  0.000000000     0.029546043  0.235279118  0.004390294
    -1.530811002  0.000000000 10.302136063     0.000178551 -0.000000000  0.097093780
    16.927365497 -2.125135473 -0.031128606     0.059092085 -0.000000000  0.008780588
  length of vectors
     4.250270947 10.415247946 17.060271758     0.237167676  0.097093944  0.059740885

VASP's OUTCAR for polymorph F2, relaxed in r2SCAN+rVV10
  FREE ENERGIE OF THE ION-ELECTRON SYSTEM (eV)
  ---------------------------------------------------
  free  energy   TOTEN  =     -1190.07140022 eV
  energy  without entropy=    -1190.04180083  energy(sigma->0) =    -1190.05660053
  in kB      -0.97180    -1.11643    -1.36121     0.00000    -0.00000     0.07826
  external pressure =       -1.15 kB  Pullay stress =        0.00 kB
 VOLUME and BASIS-vectors are now :
 -----------------------------------------------------------------------------
  energy-cutoff  :      600.00
  volume of cell :      736.31
      direct lattice vectors                 reciprocal lattice vectors
    -0.000000000  4.236120943  0.000000000     0.029621530  0.236065026  0.004387768
    -1.525344497  0.000000000 10.297499891     0.000013393 -0.000000000  0.097112934
    16.879958998 -2.118060472 -0.002327970     0.059243060 -0.000000000  0.008775536
  length of vectors
     4.236120943 10.409859742 17.012324983     0.237956685  0.097112935  0.059889483

VASP's OUTCAR for Er3Bi2Sb, relaxed in r2SCAN+D3(BJ)
  FREE ENERGIE OF THE ION-ELECTRON SYSTEM (eV)
  ---------------------------------------------------
  free  energy   TOTEN  =      -252.32380817 eV
  energy  without entropy=     -252.31891358  energy(sigma->0) =     -252.32136087
 Edisp (eV)   -1.21585
  in kB      -1.51574    -1.51574     1.04379    -0.00000     0.00000    -0.00000
  external pressure =       -0.66 kB  Pullay stress =        0.00 kB
 VOLUME and BASIS-vectors are now :
 -----------------------------------------------------------------------------
  energy-cutoff  :      600.00
  volume of cell :      176.64
      direct lattice vectors                 reciprocal lattice vectors
     4.371455805 -0.000000000  0.000000000     0.228756745  0.132072768 -0.000000000
    -2.185727902  3.785791778  0.000000000     0.000000000  0.264145536 -0.000000000
     0.000000000  0.000000000 10.673307734    -0.000000000 -0.000000000  0.093691668
  length of vectors
     4.371455805  4.371455805 10.673307734     0.264145536  0.264145536  0.093691668

VASP's OUTCAR for Er3Bi2Sb, relaxed in r2SCAN+D4
  FREE ENERGIE OF THE ION-ELECTRON SYSTEM (eV)
  ---------------------------------------------------
  free  energy   TOTEN  =      -251.80558296 eV
  energy  without entropy=     -251.80073951  energy(sigma->0) =     -251.80316124
  Edisp (eV):   -0.68980
  in kB      -1.30879    -1.30879     1.06951    -0.00000    -0.00000     0.00000
  external pressure =       -0.52 kB  Pullay stress =        0.00 kB
 VOLUME and BASIS-vectors are now :
 -----------------------------------------------------------------------------
  energy-cutoff  :      600.00
  volume of cell :      178.08
      direct lattice vectors                 reciprocal lattice vectors
     4.382877289  0.000000000  0.000000000     0.228160620  0.131728595  0.000000000
    -2.191438644  3.795683074  0.000000000     0.000000000  0.263457191  0.000000000
     0.000000000  0.000000000 10.704711947     0.000000000  0.000000000  0.093416806
  length of vectors
     4.382877289  4.382877289 10.704711947     0.263457191  0.263457191  0.093416806

VASP's OUTCAR for Er3Bi2Sb, relaxed in r2SCAN+rVV10
  FREE ENERGIE OF THE ION-ELECTRON SYSTEM (eV)
  ---------------------------------------------------
  free  energy   TOTEN  =      -249.00142621 eV
  energy  without entropy=     -248.99647528  energy(sigma->0) =     -248.99895075
  in kB      -1.52575    -1.52575     1.08579     0.00000     0.00000    -0.00000
  external pressure =       -0.66 kB  Pullay stress =        0.00 kB
 VOLUME and BASIS-vectors are now :
 -----------------------------------------------------------------------------
  energy-cutoff  :      600.00
  volume of cell :      177.53
      direct lattice vectors                 reciprocal lattice vectors
     4.379042771 -0.000000000  0.000000000     0.228360409  0.131843944 -0.000000000
    -2.189521386  3.792362284  0.000000000     0.000000000  0.263687888 -0.000000000
     0.000000000  0.000000000 10.690151955    -0.000000000 -0.000000000  0.093544040
  length of vectors
     4.379042771  4.379042771 10.690151955     0.263687888  0.263687888  0.093544040

VASP's OUTCAR for Bi, relaxed in r2SCAN+D3(BJ)
  FREE ENERGIE OF THE ION-ELECTRON SYSTEM (eV)
  ---------------------------------------------------
  free  energy   TOTEN  =      -117.19460517 eV
  energy  without entropy=     -117.19417746  energy(sigma->0) =     -117.19439131
 Edisp (eV)   -0.41861
  in kB      -0.95810    -0.95810     0.16727     0.00000    -0.00000     0.00000
  external pressure =       -0.58 kB  Pullay stress =        0.00 kB
 VOLUME and BASIS-vectors are now :
 -----------------------------------------------------------------------------
  energy-cutoff  :      600.00
  volume of cell :       71.18
      direct lattice vectors                 reciprocal lattice vectors
    -2.260663076  3.915583306  0.000000000    -0.221174046  0.127694895  0.082900487
     2.260663076  3.915583306  0.000000000     0.221174046  0.127694895 -0.165800975
    -2.260663076 -1.305194435 -4.020885085     0.000000000  0.000000000 -0.248701462
  length of vectors
     4.521326151  4.521326151  4.793917701     0.268507795  0.304489587  0.248701462

VASP's OUTCAR for Bi, relaxed in r2SCAN+D4
  FREE ENERGIE OF THE ION-ELECTRON SYSTEM (eV)
  ---------------------------------------------------
  free  energy   TOTEN  =      -117.08806835 eV
  energy  without entropy=     -117.08762614  energy(sigma->0) =     -117.08784724
  Edisp (eV):   -0.30873
  in kB      -1.26342    -1.26342     0.01415    -0.00000    -0.00000     0.00000
  external pressure =       -0.84 kB  Pullay stress =        0.00 kB
 VOLUME and BASIS-vectors are now :
 -----------------------------------------------------------------------------
  energy-cutoff  :      600.00
  volume of cell :       71.88
      direct lattice vectors                 reciprocal lattice vectors
    -2.264319375  3.921916202  0.000000000    -0.220816907  0.127488700  0.082364128
     2.264319375  3.921916202  0.000000000     0.220816907  0.127488700 -0.164728255
    -2.264319375 -1.307305401 -4.047069313     0.000000000  0.000000000 -0.247092383
  length of vectors
     4.528638750  4.528638750  4.818190497     0.267950228  0.303560329  0.247092383

VASP's OUTCAR for Bi, relaxed in r2SCAN+rVV10
  FREE ENERGIE OF THE ION-ELECTRON SYSTEM (eV)
  ---------------------------------------------------
  free  energy   TOTEN  =      -115.74021397 eV
  energy  without entropy=     -115.73976555  energy(sigma->0) =     -115.73998976
  in kB      -1.35840    -1.35840     0.48210     0.00000     0.00000     0.00000
  external pressure =       -0.74 kB  Pullay stress =        0.00 kB
 VOLUME and BASIS-vectors are now :
 -----------------------------------------------------------------------------
  energy-cutoff  :      600.00
  volume of cell :       71.26
      direct lattice vectors                 reciprocal lattice vectors
    -2.265813553  3.924504194  0.000000000    -0.220671290  0.127404629  0.083192738
     2.265813553  3.924504194  0.000000000     0.220671290  0.127404629 -0.166385476
    -2.265813553 -1.308168065 -4.006759974    -0.000000000  0.000000000 -0.249578214
  length of vectors
     4.531627106  4.531627106  4.785325509     0.268046245  0.304322008  0.249578214
